# The linear electro-optic effect: Rb3Li2Tl2Ag2Sb9O27, polymorph F1

The nominal charges in Rb3Li2Tl2Ag2Sb9O27 are Rb +1, Li +1, Tl +1, Ag +1, Sb +5 and O -2.

## Ordering F1-1 (P1)

It stands for 78% of the polymorph at 300 K. Its modes are its own, so what follows isn't averaged with other orderings.

The modes are from r²SCAN+rVV10, and the response to a field from r²SCAN, in our DFT code.

A field changes the inverse of ε∞ by r times the field, which is the linear electro-optic effect. In a field too fast for the crystal to change its shape, r has two parts. The electrons' is −4d/n⁴ along a principal axis, from the second-harmonic tensor d that was calculated with the piezoelectricity. In pm/V, with the light's pairs xx, yy, zz, yz, xz and xy as rows and the field along x, y and z as columns, it is:

```
-0.245   0.200   0.133
-0.289   0.593  -0.103
-0.128   0.337   0.429
-0.052  -0.127   0.320
 0.120  -0.038  -0.120
 0.190  -0.314  -0.052
```

The ions' part comes from modes that both carry a dipole p and have a Raman tensor R. A field E moves the mode by p·E/ω², which changes ε∞ by 4πR/V times that. The dipoles and tensors are those calculated for the infrared and Raman spectra. Each mode gives the following to r₁₃, the largest entry of the whole, and to its own largest entry, in pm/V:

| cm⁻¹ | Symmetry | Size of p (e/√amu) | Size of R (Å²/√amu) | To r₁₃ | Its largest |
| --- | --- | --- | --- | --- | --- |
| 34.8 | A | 0.0251 | 0.218 | -0.0183 | 0.1204 |
| 34.9 | A | 0.1926 | 0.176 | 0.6263 | 0.6263 |
| 47.3 | A | 0.1400 | 0.421 | 0.2791 | 0.4147 |
| 51.0 | A | 0.1472 | 0.197 | -0.0635 | 0.1800 |
| 57.3 | A | 0.0797 | 0.214 | 0.0004 | 0.0963 |
| 58.8 | A | 0.1187 | 0.236 | -0.0094 | 0.2134 |
| 62.6 | A | 0.1030 | 0.278 | 0.0797 | 0.1149 |
| 64.7 | A | 0.0664 | 0.353 | -0.0025 | 0.0637 |
| 67.4 | A | 0.1739 | 0.111 | 0.0403 | 0.1018 |
| 70.9 | A | 0.1679 | 0.236 | 0.0223 | 0.1335 |
| 75.1 | A | 0.2673 | 0.234 | 0.1142 | 0.1873 |
| 77.1 | A | 0.1024 | 0.205 | 0.0104 | 0.0583 |
| 82.7 | A | 0.0318 | 0.232 | 0.0332 | 0.0332 |
| 87.7 | A | 0.0435 | 0.134 | -0.0001 | 0.0117 |
| 92.1 | A | 0.0458 | 0.184 | -0.0043 | 0.0209 |
| 94.4 | A | 0.1110 | 0.171 | -0.0037 | 0.0455 |
| 96.6 | A | 0.1487 | 0.123 | 0.0020 | 0.0273 |
| 98.9 | A | 0.1174 | 0.352 | -0.0618 | 0.0717 |
| 101.9 | A | 0.0328 | 0.062 | 0.0000 | 0.0027 |
| 103.0 | A | 0.1266 | 0.185 | 0.0012 | 0.0450 |
| 104.3 | A | 0.1395 | 0.287 | 0.0656 | 0.0925 |
| 113.1 | A | 0.1722 | 0.357 | 0.0503 | 0.0725 |
| 122.8 | A | 0.2633 | 0.379 | -0.0460 | 0.0826 |
| 125.9 | A | 0.1328 | 0.569 | 0.0676 | 0.1082 |
| 129.3 | A | 0.4577 | 0.152 | 0.0152 | 0.0946 |
| 134.7 | A | 0.0488 | 0.264 | 0.0208 | 0.0208 |
| 137.1 | A | 0.1177 | 0.284 | 0.0191 | 0.0302 |
| 138.9 | A | 0.1071 | 0.351 | 0.0358 | 0.0392 |
| 141.0 | A | 0.1056 | 0.240 | 0.0151 | 0.0196 |
| 141.8 | A | 0.1424 | 0.173 | -0.0102 | 0.0148 |
| 143.0 | A | 0.2368 | 0.261 | 0.0248 | 0.0594 |
| 149.7 | A | 0.0418 | 0.729 | 0.0035 | 0.0240 |
| 152.5 | A | 0.0545 | 0.286 | 0.0015 | 0.0098 |
| 160.1 | A | 0.1154 | 0.420 | 0.0049 | 0.0434 |
| 182.7 | A | 0.2036 | 0.197 | 0.0045 | 0.0120 |
| 187.6 | A | 0.1792 | 0.505 | -0.0099 | 0.0574 |
| 192.7 | A | 0.3604 | 0.840 | 0.1503 | 0.1503 |
| 193.3 | A | 0.0284 | 0.930 | 0.0062 | 0.0155 |
| 198.8 | A | 0.1444 | 1.089 | -0.0641 | 0.0709 |
| 200.4 | A | 0.5996 | 1.475 | 0.3672 | 0.3783 |
| 208.0 | A | 0.6073 | 1.307 | -0.2782 | 0.2782 |
| 210.5 | A | 0.4357 | 0.287 | -0.0395 | 0.0395 |
| 214.0 | A | 0.0957 | 0.660 | 0.0217 | 0.0252 |
| 221.4 | A | 0.6380 | 0.672 | 0.0744 | 0.1635 |
| 232.3 | A | 0.1467 | 0.454 | -0.0060 | 0.0223 |
| 237.2 | A | 0.4928 | 0.668 | -0.0915 | 0.1174 |
| 238.7 | A | 0.3306 | 0.397 | -0.0574 | 0.0574 |
| 244.0 | A | 0.2643 | 0.588 | 0.0355 | 0.0480 |
| 248.7 | A | 0.1636 | 0.670 | -0.0257 | 0.0444 |
| 250.4 | A | 0.2365 | 0.621 | 0.0091 | 0.0286 |
| 260.8 | A | 0.2982 | 0.817 | 0.0870 | 0.0870 |
| 273.1 | A | 0.2517 | 0.769 | 0.0009 | 0.0635 |
| 279.3 | A | 0.2806 | 0.701 | -0.0276 | 0.0381 |
| 288.1 | A | 0.3098 | 0.638 | 0.0086 | 0.0482 |
| 289.7 | A | 0.2389 | 0.648 | -0.0047 | 0.0264 |
| 294.6 | A | 0.1407 | 1.673 | 0.0281 | 0.0511 |
| 299.1 | A | 0.5573 | 0.430 | -0.0255 | 0.0578 |
| 300.8 | A | 0.4883 | 0.681 | -0.0504 | 0.0689 |
| 304.8 | A | 1.1440 | 0.875 | -0.0246 | 0.1489 |
| 311.8 | A | 1.1508 | 1.762 | 0.1378 | 0.3421 |
| 315.5 | A | 1.0546 | 1.055 | 0.0539 | 0.2899 |
| 318.6 | A | 0.8976 | 1.476 | -0.1067 | 0.2269 |
| 320.7 | A | 0.4007 | 1.741 | 0.0355 | 0.0961 |
| 325.1 | A | 0.1799 | 1.170 | 0.0084 | 0.0351 |
| 328.9 | A | 0.3312 | 1.142 | -0.0226 | 0.0556 |
| 340.3 | A | 0.4815 | 0.398 | 0.0015 | 0.0443 |
| 342.0 | A | 0.1198 | 0.922 | 0.0000 | 0.0124 |
| 344.5 | A | 0.2907 | 0.738 | 0.0175 | 0.0322 |
| 352.5 | A | 0.2649 | 0.287 | 0.0030 | 0.0112 |
| 354.1 | A | 0.3500 | 0.722 | -0.0151 | 0.0448 |
| 357.2 | A | 0.1367 | 0.404 | -0.0060 | 0.0066 |
| 361.5 | A | 0.1469 | 0.958 | 0.0230 | 0.0230 |
| 364.1 | A | 0.1532 | 0.535 | -0.0064 | 0.0111 |
| 365.5 | A | 0.2378 | 0.737 | -0.0253 | 0.0253 |
| 394.7 | A | 0.3221 | 1.494 | -0.0419 | 0.0755 |
| 398.5 | A | 0.4004 | 2.241 | 0.0083 | 0.0905 |
| 404.5 | A | 0.2125 | 2.398 | 0.0607 | 0.0607 |
| 406.0 | A | 0.5235 | 0.395 | 0.0006 | 0.0165 |
| 411.5 | A | 0.3619 | 0.922 | -0.0188 | 0.0260 |
| 422.8 | A | 0.0928 | 0.474 | -0.0046 | 0.0046 |
| 431.7 | A | 0.1100 | 0.637 | -0.0031 | 0.0055 |
| 432.5 | A | 0.3084 | 0.802 | 0.0049 | 0.0289 |
| 443.4 | A | 0.3354 | 0.428 | -0.0020 | 0.0084 |
| 444.9 | A | 0.3123 | 0.900 | -0.0145 | 0.0329 |
| 451.9 | A | 0.3003 | 0.833 | 0.0157 | 0.0212 |
| 460.9 | A | 0.4217 | 0.448 | -0.0073 | 0.0132 |
| 469.5 | A | 0.1182 | 0.523 | -0.0013 | 0.0040 |
| 472.0 | A | 0.8680 | 0.892 | -0.0526 | 0.0526 |
| 474.2 | A | 0.2833 | 0.848 | 0.0271 | 0.0271 |
| 479.8 | A | 1.4534 | 0.660 | -0.0008 | 0.0543 |
| 483.3 | A | 0.3660 | 1.255 | 0.0110 | 0.0270 |
| 489.6 | A | 0.4515 | 1.081 | 0.0556 | 0.0556 |
| 491.7 | A | 0.5099 | 1.082 | -0.0003 | 0.0381 |
| 493.4 | A | 0.3757 | 1.216 | -0.0251 | 0.0436 |
| 502.0 | A | 1.0017 | 0.816 | -0.0729 | 0.0729 |
| 505.2 | A | 0.8772 | 0.996 | 0.0205 | 0.0471 |
| 506.0 | A | 0.4943 | 0.833 | 0.0274 | 0.0298 |
| 513.7 | A | 0.8871 | 0.594 | 0.0194 | 0.0304 |
| 515.7 | A | 0.6555 | 0.539 | -0.0050 | 0.0277 |
| 518.6 | A | 0.3183 | 0.748 | -0.0081 | 0.0221 |
| 525.8 | A | 0.5914 | 1.870 | -0.0355 | 0.0606 |
| 533.4 | A | 0.3917 | 0.689 | -0.0034 | 0.0127 |
| 534.3 | A | 1.1738 | 1.091 | -0.1074 | 0.1074 |
| 541.6 | A | 1.1227 | 1.371 | -0.1105 | 0.1105 |
| 543.6 | A | 0.7865 | 0.854 | 0.0046 | 0.0350 |
| 550.1 | A | 0.5462 | 1.807 | 0.0187 | 0.0894 |
| 551.4 | A | 0.3707 | 0.891 | 0.0132 | 0.0262 |
| 558.8 | A | 0.5912 | 0.415 | -0.0016 | 0.0115 |
| 559.8 | A | 0.3437 | 3.595 | 0.0440 | 0.0742 |
| 570.2 | A | 0.4070 | 0.717 | 0.0002 | 0.0175 |
| 571.8 | A | 0.2384 | 2.127 | 0.0112 | 0.0349 |
| 575.4 | A | 0.4615 | 1.219 | 0.0119 | 0.0198 |
| 582.2 | A | 0.2760 | 1.965 | 0.0410 | 0.0410 |
| 588.8 | A | 0.1429 | 1.678 | 0.0009 | 0.0151 |
| 589.1 | A | 0.2698 | 2.294 | 0.0073 | 0.0420 |
| 593.8 | A | 0.1033 | 1.279 | -0.0037 | 0.0041 |
| 596.4 | A | 0.1295 | 2.644 | 0.0157 | 0.0256 |
| 599.1 | A | 0.2119 | 1.150 | -0.0083 | 0.0131 |
| 603.9 | A | 0.2884 | 4.747 | 0.0780 | 0.0780 |
| 609.0 | A | 0.2563 | 10.080 | 0.1415 | 0.1415 |
| 614.7 | A | 0.3647 | 1.879 | -0.0285 | 0.0341 |
| 621.3 | A | 0.3892 | 1.844 | -0.0369 | 0.0369 |
| 626.0 | A | 0.2138 | 8.579 | -0.0822 | 0.0822 |
| 712.1 | A | 1.4366 | 0.809 | -0.0182 | 0.0483 |
| 725.5 | A | 0.0356 | 0.488 | 0.0005 | 0.0005 |
| 735.9 | A | 1.0415 | 0.476 | 0.0022 | 0.0174 |
| 751.4 | A | 0.2162 | 1.164 | 0.0001 | 0.0098 |
| 759.4 | A | 0.5768 | 0.607 | -0.0021 | 0.0103 |
| 784.8 | A | 0.6037 | 1.259 | -0.0025 | 0.0166 |
| 791.0 | A | 1.2248 | 0.629 | 0.0030 | 0.0244 |
| 820.3 | A | 0.0566 | 1.140 | 0.0020 | 0.0020 |
| 851.5 | A | 0.6639 | 0.614 | 0.0001 | 0.0093 |

Together with the electrons' part, the tensor at zero strain is:

```
 0.293   0.223   1.582
 0.071   0.731   1.117
-0.465   0.443  -0.027
-0.139  -0.195  -0.107
 0.045  -0.040  -0.318
 0.017  -0.270  -0.109
```

So r₁₃ is 0.133 from the electrons plus 1.449 from the ions, or 1.582 pm/V. The estimate for d gives an error under 0.001, an error of 0.218 Å² in each atom's Raman slopes 0.185, the tests of the frequencies 0.005 and the error of ε∞ 0.000, which is 0.185 in quadrature. A slow field also strains the crystal, which adds a part that isn't included. The light's frequency is taken as zero.

The error bars are numerical, and rounded up. They leave out the functional's own error, which is usually the larger, and all effects of temperature.

## Ordering F1-12 (P1)

It stands for 22% of the polymorph at 300 K. Its modes are its own, so what follows isn't averaged with other orderings.

The modes are from r²SCAN+rVV10, and the response to a field from r²SCAN, in our DFT code.

A field changes the inverse of ε∞ by r times the field, which is the linear electro-optic effect. In a field too fast for the crystal to change its shape, r has two parts. The electrons' is −4d/n⁴ along a principal axis, from the second-harmonic tensor d that was calculated with the piezoelectricity. In pm/V, with the light's pairs xx, yy, zz, yz, xz and xy as rows and the field along x, y and z as columns, it is:

```
-0.023  -0.031   0.220
 0.050  -0.078   0.208
 0.156  -0.311  -0.179
-0.113   0.212  -0.278
 0.211  -0.133   0.119
-0.030   0.061  -0.126
```

The ions' part comes from modes that both carry a dipole p and have a Raman tensor R. A field E moves the mode by p·E/ω², which changes ε∞ by 4πR/V times that. The dipoles and tensors are those calculated for the infrared and Raman spectra. Each mode gives the following to r₄₁, the largest entry of the whole, and to its own largest entry, in pm/V:

| cm⁻¹ | Symmetry | Size of p (e/√amu) | Size of R (Å²/√amu) | To r₄₁ | Its largest |
| --- | --- | --- | --- | --- | --- |
| 36.3 | A | 0.2070 | 0.309 | 0.0543 | 0.9505 |
| 37.4 | A | 0.1255 | 0.569 | -0.0762 | 0.5706 |
| 46.2 | A | 0.1448 | 0.705 | -0.3195 | 0.7397 |
| 50.9 | A | 0.1410 | 0.534 | -0.2065 | 0.3519 |
| 54.8 | A | 0.0893 | 0.288 | 0.0277 | 0.0981 |
| 55.5 | A | 0.0930 | 0.344 | -0.0139 | 0.2020 |
| 64.0 | A | 0.0931 | 0.331 | -0.0009 | 0.1234 |
| 64.5 | A | 0.1104 | 0.417 | -0.0020 | 0.1735 |
| 71.8 | A | 0.0907 | 0.296 | 0.0029 | 0.0867 |
| 73.2 | A | 0.0835 | 0.533 | -0.0479 | 0.1017 |
| 77.1 | A | 0.0410 | 0.282 | -0.0072 | 0.0479 |
| 81.5 | A | 0.0579 | 0.383 | -0.0009 | 0.0862 |
| 82.5 | A | 0.1394 | 0.209 | 0.0121 | 0.0522 |
| 88.7 | A | 0.0285 | 0.140 | 0.0000 | 0.0096 |
| 92.3 | A | 0.1201 | 0.136 | -0.0117 | 0.0260 |
| 93.3 | A | 0.0507 | 0.210 | 0.0001 | 0.0353 |
| 100.7 | A | 0.1847 | 0.598 | 0.0037 | 0.2007 |
| 100.9 | A | 0.0968 | 0.343 | 0.0001 | 0.0592 |
| 102.2 | A | 0.1695 | 0.227 | -0.0098 | 0.0489 |
| 105.8 | A | 0.1475 | 0.450 | 0.0057 | 0.1106 |
| 106.7 | A | 0.1260 | 0.266 | -0.0002 | 0.0448 |
| 112.0 | A | 0.1946 | 0.293 | -0.0543 | 0.0677 |
| 114.8 | A | 0.1035 | 0.206 | 0.0165 | 0.0265 |
| 123.4 | A | 0.0240 | 0.261 | 0.0044 | 0.0060 |
| 130.5 | A | 0.1732 | 0.445 | 0.0108 | 0.1042 |
| 132.8 | A | 0.3522 | 0.420 | -0.0298 | 0.1834 |
| 136.6 | A | 0.3270 | 0.277 | -0.0080 | 0.0744 |
| 138.0 | A | 0.1004 | 0.397 | -0.0319 | 0.0513 |
| 142.2 | A | 0.1643 | 0.260 | 0.0047 | 0.0252 |
| 143.5 | A | 0.1164 | 0.146 | 0.0084 | 0.0110 |
| 145.9 | A | 0.1035 | 0.313 | 0.0037 | 0.0216 |
| 150.6 | A | 0.0775 | 0.709 | -0.0040 | 0.0521 |
| 151.9 | A | 0.1843 | 0.378 | 0.0043 | 0.0515 |
| 161.7 | A | 0.1612 | 0.583 | -0.0517 | 0.0612 |
| 175.3 | A | 0.2017 | 0.945 | -0.0028 | 0.1535 |
| 184.3 | A | 0.2553 | 0.835 | 0.0054 | 0.1225 |
| 188.6 | A | 0.1929 | 0.299 | -0.0053 | 0.0391 |
| 191.1 | A | 0.4388 | 0.403 | 0.0152 | 0.0881 |
| 197.8 | A | 0.0668 | 0.313 | 0.0016 | 0.0115 |
| 200.0 | A | 0.5509 | 0.644 | -0.0264 | 0.1449 |
| 210.5 | A | 0.0234 | 0.744 | -0.0029 | 0.0084 |
| 214.8 | A | 0.3297 | 0.684 | -0.0035 | 0.1280 |
| 216.7 | A | 0.2167 | 0.575 | 0.0006 | 0.0797 |
| 220.8 | A | 0.7345 | 0.184 | -0.0103 | 0.0406 |
| 233.9 | A | 0.4465 | 0.228 | 0.0067 | 0.0287 |
| 235.5 | A | 0.1711 | 0.204 | -0.0108 | 0.0108 |
| 244.2 | A | 0.3347 | 0.496 | 0.0051 | 0.0730 |
| 247.5 | A | 0.3345 | 0.409 | -0.0102 | 0.0442 |
| 250.6 | A | 0.3188 | 0.470 | -0.0059 | 0.0428 |
| 259.7 | A | 0.3126 | 0.658 | -0.0050 | 0.0631 |
| 264.4 | A | 0.4662 | 0.445 | 0.0042 | 0.0579 |
| 275.2 | A | 0.0704 | 0.644 | -0.0016 | 0.0099 |
| 281.0 | A | 0.1237 | 0.441 | 0.0072 | 0.0125 |
| 284.3 | A | 0.1149 | 0.839 | 0.0060 | 0.0177 |
| 286.8 | A | 0.9129 | 0.441 | 0.0075 | 0.0860 |
| 294.7 | A | 0.1302 | 0.695 | -0.0032 | 0.0161 |
| 297.3 | A | 0.0583 | 0.373 | 0.0027 | 0.0028 |
| 299.2 | A | 0.6936 | 0.804 | 0.0335 | 0.0954 |
| 305.5 | A | 0.5557 | 1.945 | 0.0928 | 0.1690 |
| 309.2 | A | 1.5532 | 0.406 | -0.0259 | 0.0935 |
| 314.0 | A | 1.2063 | 0.851 | -0.0578 | 0.2331 |
| 316.2 | A | 0.6173 | 0.980 | -0.0421 | 0.0943 |
| 319.8 | A | 0.4240 | 1.385 | -0.0240 | 0.1681 |
| 324.6 | A | 0.1900 | 0.729 | 0.0064 | 0.0294 |
| 326.7 | A | 0.2700 | 0.544 | -0.0051 | 0.0260 |
| 335.5 | A | 0.4594 | 1.158 | 0.0186 | 0.0646 |
| 341.4 | A | 0.1306 | 0.448 | -0.0043 | 0.0085 |
| 344.9 | A | 0.1114 | 0.811 | -0.0020 | 0.0170 |
| 345.8 | A | 0.2838 | 0.455 | -0.0104 | 0.0158 |
| 350.8 | A | 0.2555 | 0.728 | -0.0016 | 0.0299 |
| 355.0 | A | 0.2867 | 0.657 | -0.0168 | 0.0245 |
| 362.3 | A | 0.3433 | 0.523 | 0.0091 | 0.0405 |
| 366.0 | A | 0.3475 | 0.559 | -0.0038 | 0.0216 |
| 369.6 | A | 0.1884 | 0.981 | 0.0005 | 0.0215 |
| 374.6 | A | 0.2027 | 0.647 | -0.0068 | 0.0103 |
| 383.2 | A | 0.3212 | 1.498 | -0.0043 | 0.0530 |
| 400.9 | A | 0.1628 | 0.376 | 0.0032 | 0.0093 |
| 408.2 | A | 0.1031 | 0.580 | -0.0001 | 0.0051 |
| 410.9 | A | 0.3649 | 0.650 | -0.0024 | 0.0267 |
| 416.2 | A | 0.7109 | 0.894 | -0.0016 | 0.0626 |
| 422.3 | A | 0.3337 | 0.538 | 0.0018 | 0.0163 |
| 427.0 | A | 0.1845 | 0.691 | 0.0017 | 0.0150 |
| 432.4 | A | 0.6949 | 0.825 | 0.0034 | 0.0452 |
| 438.9 | A | 0.2233 | 0.328 | -0.0014 | 0.0065 |
| 444.5 | A | 0.2026 | 0.492 | -0.0005 | 0.0095 |
| 456.7 | A | 0.7489 | 0.568 | 0.0049 | 0.0251 |
| 457.4 | A | 0.4213 | 0.395 | -0.0003 | 0.0114 |
| 461.2 | A | 0.6108 | 0.676 | 0.0004 | 0.0485 |
| 462.9 | A | 0.2728 | 0.494 | -0.0013 | 0.0110 |
| 472.0 | A | 0.5823 | 0.740 | 0.0054 | 0.0402 |
| 477.1 | A | 0.4512 | 0.618 | 0.0040 | 0.0354 |
| 481.3 | A | 0.5049 | 0.362 | -0.0052 | 0.0097 |
| 486.9 | A | 0.6881 | 0.510 | -0.0176 | 0.0272 |
| 494.4 | A | 0.2706 | 0.534 | 0.0007 | 0.0157 |
| 496.4 | A | 0.1937 | 0.894 | 0.0010 | 0.0113 |
| 503.9 | A | 0.1777 | 0.571 | 0.0012 | 0.0078 |
| 508.3 | A | 0.9569 | 0.969 | 0.0040 | 0.0808 |
| 514.0 | A | 0.9684 | 1.499 | -0.0392 | 0.1053 |
| 516.7 | A | 1.2016 | 0.636 | -0.0045 | 0.0631 |
| 522.2 | A | 0.1758 | 0.499 | -0.0014 | 0.0049 |
| 528.8 | A | 0.8813 | 0.762 | 0.0048 | 0.0574 |
| 535.8 | A | 0.3954 | 1.138 | 0.0025 | 0.0215 |
| 537.5 | A | 1.1898 | 0.843 | 0.0135 | 0.0669 |
| 546.6 | A | 0.7854 | 1.455 | 0.0494 | 0.0531 |
| 549.9 | A | 0.3157 | 0.755 | 0.0022 | 0.0120 |
| 557.4 | A | 1.0601 | 0.801 | -0.0433 | 0.0510 |
| 564.7 | A | 0.2852 | 1.684 | 0.0088 | 0.0222 |
| 569.7 | A | 0.2395 | 0.780 | -0.0044 | 0.0114 |
| 573.1 | A | 0.5834 | 1.478 | 0.0005 | 0.0607 |
| 582.5 | A | 0.3981 | 1.013 | -0.0049 | 0.0228 |
| 587.1 | A | 0.2185 | 1.442 | -0.0050 | 0.0190 |
| 589.1 | A | 0.2252 | 1.935 | 0.0002 | 0.0267 |
| 592.5 | A | 0.3909 | 1.736 | 0.0082 | 0.0395 |
| 597.8 | A | 0.1630 | 2.573 | 0.0017 | 0.0340 |
| 600.5 | A | 0.2607 | 4.360 | 0.0020 | 0.0581 |
| 602.6 | A | 0.1875 | 2.305 | 0.0002 | 0.0183 |
| 605.2 | A | 0.4326 | 2.838 | 0.0041 | 0.0575 |
| 608.8 | A | 0.3306 | 2.519 | -0.0138 | 0.0381 |
| 616.4 | A | 0.3448 | 4.134 | -0.0051 | 0.0746 |
| 618.3 | A | 0.2760 | 2.566 | -0.0026 | 0.0319 |
| 625.1 | A | 0.4701 | 2.199 | -0.0015 | 0.0655 |
| 628.9 | A | 0.1707 | 2.169 | 0.0016 | 0.0111 |
| 637.8 | A | 0.1984 | 7.429 | 0.0010 | 0.0710 |
| 694.3 | A | 1.1443 | 1.200 | -0.0088 | 0.0620 |
| 716.7 | A | 0.9799 | 0.868 | -0.0098 | 0.0221 |
| 726.7 | A | 0.6417 | 0.468 | 0.0044 | 0.0093 |
| 748.1 | A | 0.5111 | 0.413 | 0.0014 | 0.0063 |
| 756.8 | A | 0.1989 | 0.977 | -0.0010 | 0.0078 |
| 764.0 | A | 1.1502 | 0.773 | -0.0071 | 0.0322 |
| 788.3 | A | 0.7193 | 0.627 | 0.0054 | 0.0150 |
| 794.9 | A | 0.2877 | 1.399 | 0.0063 | 0.0083 |
| 851.3 | A | 0.6662 | 0.856 | 0.0032 | 0.0160 |

Together with the electrons' part, the tensor at zero strain is:

```
 0.176  -0.819  -0.038
-0.295  -0.710  -0.599
-0.357  -0.257  -0.322
-0.930   0.496  -0.050
 0.740  -0.557   0.171
 0.029  -0.276  -0.646
```

So r₄₁ is -0.113 from the electrons plus -0.817 from the ions, or -0.930 pm/V. The estimate for d gives an error of 0.013, an error of 0.479 Å² in each atom's Raman slopes 0.331, the tests of the frequencies 0.002 and the error of ε∞ 0.014, which is 0.331 in quadrature. A slow field also strains the crystal, which adds a part that isn't included. The light's frequency is taken as zero.

The error bars are numerical, and rounded up. They leave out the functional's own error, which is usually the larger, and all effects of temperature.
